# Band alignment by G₀W₀ for S8: PoPtO3

Its self-consistent runs, the preliminary ones and those for corrections included. Energies and band edges depend on the cutoff and k-points, and different programs and functionals share no zero. A gap that is reported also takes in k-points off these meshes. More runs aren't shown, and the results use them
| Program | Functional | Cutoff (eV) | Cell | Å³/atom | k-points | Energy (eV) | Band edges on its mesh (eV) | Pressure (GPa) | Largest force (eV/Å) |
| --- | --- | --- | --- | --- | --- | --- | --- | --- | --- |
| Our DFT code | r2scan+rvv10 | 500 | Pt4Po4O12 | 13.744 | 14 | −124547.79348 | 13.0624 14.2525 | −0.462 | 0.0559 |
| Our DFT code | r2scan+rvv10 | 500 | Pt4Po4O12 | 13.744 | 39 | −124547.79360 | 13.0263 14.2525 | −0.463 | 0.0557 |
| Our DFT code | r2scan+rvv10 | 500 | Pt4Po4O12 | 13.744 | 14 | −124547.79348 | 13.0624 14.2525 |  |  |
| Our DFT code | r2scan+rvv10 | 500 | O24Po8Pt8 | 30.596 | 6 | −249089.12634 | 2.7772 3.4843 | −0.313 | 0.0192 |
| Our DFT code | r2scan+rvv10 | 500 | O24Po8Pt8 | 30.596 | 8 | −249089.13051 | 2.7727 3.4824 | −0.314 | 0.0198 |
| Our DFT code | r2scan+rvv10 | 500 | Pt4Po4O12 | 13.744 | 32 | −124547.79310 | 13.0462 14.3186 | −0.463 | 0.0557 |
| Our DFT code | r2scan+rvv10 | 500 | O24Pt8Po8 | 25.791 | 6 | −249090.23549 | 4.1909 5.4282 | −0.535 | 0.0211 |
| Our DFT code | r2scan+rvv10 | 500 | O24Pt8Po8 | 25.791 | 6 | −249090.24437 | 4.1900 5.4677 | −0.538 | 0.0212 |
| Our DFT code | r2scan+rvv10 | 500 | Pt4Po4O12 | 13.744 | 18 | −124547.79321 | 13.0403 14.3186 | −0.463 | 0.0559 |
| Our DFT code | r2scan+rvv10 | 500 | O36Po12Pt12 | 24.978 | 8 | −373636.73966 | 4.7196 5.3233 | −0.257 | 0.5866 |
| Our DFT code | r2scan+rvv10 | 500 | O36Po12Pt12 | 24.978 | 8 | −373636.74043 | 4.7072 5.3235 | −0.257 | 0.5863 |
| Our DFT code | r2scan+rvv10 | 500 | Pt4Po4O12 | 13.744 | 12 | −124547.79258 | 13.0403 14.3186 | −0.463 | 0.0558 |
| VASP | r2scan+rvv10 | 600 | Pt4Po4O12 | 13.744 | 14 | −525.75160 |  | 0.040 | 0.0233 |

Further known sources of error: the limited number of empty bands.
